# Searches of neighbouring compositions: KSe5Br3N4O3

DFT here is VASP in r²SCAN+rVV10. “The potential” is a learned interatomic potential.

KSe4BrO8, as DFT relaxed it:
P1; a 4.452, b 5.101, c 11.419, α 102.5, β 95.7, γ 90.0
K 0.496 0.874 0.042
Se 0.240 0.017 0.337
Se 0.379 0.183 0.681
Se 0.027 0.726 0.771
Se 0.843 0.475 0.250
Br 0.333 0.597 0.503
O 0.596 0.005 0.311
O 0.665 0.410 0.117
O 0.747 0.190 0.696
O 0.117 0.208 0.225
O 0.323 0.488 0.790
O 0.323 0.984 0.790
O 0.118 0.716 0.225
O 0.946 0.793 0.909
K has 8 O at 2.61–3.07 Å; Se has 3 O at 1.61–1.82 Å.

The relaxation of KSe4BrO8 on the coarser k-mesh, printed by the script:
step   energy/eV  volume/Å³  force/(eV/Å)  pressure/GPa  cycles
   1  -136.83298    250.495        0.7492         1.949      10
   2  -136.83136    255.534        0.7278         1.421      13
   3  -136.86656    252.744        0.1224        -0.031      12
   4  -136.85958    251.602        0.2326        -0.376      13
   5  -136.87203    251.853        0.0937         0.045      13
   6  -136.87198    251.741        0.0287          0.03      11
   7  -136.87241    251.856        0.0058         0.017      11

VASP's OSZICAR for KSe4BrO8, on the final 5×5×2 k-mesh:
       N       E                     dE             d eps       ncg     rms          rms(c)
DAV:   1    -0.136896743021E+03   -0.13690E+03   -0.19401E+00  4616   0.136E+01    0.114E+00
DAV:   2    -0.136881344858E+03    0.15398E-01   -0.20421E-01  5256   0.368E+00    0.913E-01
DAV:   3    -0.136876869486E+03    0.44754E-02   -0.23004E-02  5016   0.114E+00    0.599E-01
DAV:   4    -0.136873673612E+03    0.31959E-02   -0.89423E-03  5416   0.798E-01    0.139E-01
DAV:   5    -0.136873152197E+03    0.52141E-03   -0.28476E-03  5040   0.446E-01    0.106E-01
DAV:   6    -0.136873124362E+03    0.27836E-04   -0.83895E-04  4944   0.201E-01    0.591E-02
DAV:   7    -0.136873016760E+03    0.10760E-03   -0.28697E-04  5104   0.181E-01    0.267E-02
DAV:   8    -0.136873008616E+03    0.81441E-05   -0.11476E-04  4752   0.894E-02    0.178E-02
DAV:   9    -0.136873013434E+03   -0.48181E-05   -0.31150E-05  4920   0.374E-02    0.934E-03
DAV:  10    -0.136873012521E+03    0.91295E-06   -0.27206E-06  2696   0.256E-02
   1 F= -.13687301E+03 E0= -.13687301E+03  d E =-.636591E-13

KSe2Br5O2, as DFT relaxed it:
P21; a 7.422, b 7.129, c 10.597, α 90.0, β 97.6, γ 90.0
K 2a 0.357 0.585 0.480
Se 2a 0.843 0.512 0.705
Se 2a 0.767 0.435 0.282
Br 2a 0.068 0.248 0.547
Br 2a 0.891 0.325 0.894
Br 2a 0.610 0.626 0.120
Br 2a 0.216 0.316 0.199
Br 2a 0.277 0.628 0.823
O 2a 0.358 0.943 0.357
O 2a 0.620 0.409 0.382
K has 8 Br/O at 2.65–3.77 Å; Se has 3 Br/O at 1.62–2.46 Å.

The relaxation of KSe2Br5O2 on the coarser k-mesh, printed by the script:
step   energy/eV  volume/Å³  force/(eV/Å)  pressure/GPa  cycles
   1  -240.76523    550.029        0.4796         1.022      11
   2  -240.76406    561.101        0.4682         0.748      11
   3  -240.81968    556.717        0.0938        -0.018      11
   4  -240.81755    556.438        0.1422          -0.1      11
   5  -240.82826     556.45        0.0446         0.011      11
   6    -240.828    555.631        0.0291          0.03      11
   7  -240.82907    555.787         0.008         0.015      10

VASP's OSZICAR for KSe2Br5O2, on the final 3×3×2 k-mesh:
       N       E                     dE             d eps       ncg     rms          rms(c)
DAV:   1    -0.240975033461E+03   -0.24098E+03   -0.29119E+00  2192   0.140E+01    0.183E+00
DAV:   2    -0.240842441677E+03    0.13259E+00   -0.38829E-01  2520   0.592E+00    0.115E+00
DAV:   3    -0.240838355358E+03    0.40863E-02   -0.94615E-02  2296   0.135E+00    0.734E-01
DAV:   4    -0.240831888372E+03    0.64670E-02   -0.41244E-02  2600   0.130E+00    0.337E-01
DAV:   5    -0.240829184654E+03    0.27037E-02   -0.57358E-03  2344   0.801E-01    0.121E-01
DAV:   6    -0.240829329467E+03   -0.14481E-03   -0.37996E-03  2088   0.210E-01    0.979E-02
DAV:   7    -0.240829033449E+03    0.29602E-03   -0.16060E-03  2336   0.252E-01    0.667E-02
DAV:   8    -0.240829054431E+03   -0.20982E-04   -0.21719E-04  2264   0.823E-02    0.337E-02
DAV:   9    -0.240829063826E+03   -0.93955E-05   -0.45624E-05  2288   0.467E-02    0.939E-03
DAV:  10    -0.240829065995E+03   -0.21687E-05   -0.90738E-06  1152   0.187E-02
   1 F= -.24082907E+03 E0= -.24082907E+03  d E =-.445865E-24

K2SeBr4O, as DFT relaxed it:
Pmc21; a 7.474, b 7.437, c 8.698, α 90.0, β 90.0, γ 90.0
K 2b 0.500 0.525 0.406
K 2a 0.000 0.984 0.406
Se 2b 0.500 0.011 0.121
Br 4c 0.749 0.756 0.144
Br 4c 0.247 0.257 0.171
O 2b 0.500 0.968 0.435
K has 8 or 9 Br/O at 3.30–3.48 Å; Se has 1 O at 1.62 Å.

The relaxation of K2SeBr4O on the coarser k-mesh, printed by the script:
step   energy/eV  volume/Å³  force/(eV/Å)  pressure/GPa  cycles
   1  -196.27113    475.074        0.4339         0.788       9
   2  -196.27813    484.639        0.4226         0.476      18
   3  -196.30059    483.619        0.0214         0.028      11
   4  -196.30072    483.489         0.004          0.03      11

VASP's OSZICAR for K2SeBr4O, on the final 3×3×3 k-mesh:
       N       E                     dE             d eps       ncg     rms          rms(c)
DAV:   1    -0.196346134161E+03   -0.19635E+03   -0.22905E+00  1632   0.111E+01    0.149E+00
DAV:   2    -0.196299412658E+03    0.46722E-01   -0.21762E-01  2064   0.450E+00    0.140E+00
DAV:   3    -0.196302399640E+03   -0.29870E-02   -0.41705E-02  1840   0.893E-01    0.897E-01
DAV:   4    -0.196304099863E+03   -0.17002E-02   -0.11243E-02  2152   0.768E-01    0.260E-01
DAV:   5    -0.196303427130E+03    0.67273E-03   -0.22364E-03  1920   0.538E-01    0.173E-01
DAV:   6    -0.196303559657E+03   -0.13253E-03   -0.12997E-03  1960   0.124E-01    0.113E-01
DAV:   7    -0.196303527482E+03    0.32175E-04   -0.27872E-04  1944   0.158E-01    0.387E-02
DAV:   8    -0.196303534301E+03   -0.68188E-05   -0.12559E-04  1664   0.595E-02    0.169E-02
DAV:   9    -0.196303534681E+03   -0.38024E-06   -0.94372E-06  1424   0.226E-02
   1 F= -.19630353E+03 E0= -.19630353E+03  d E =-.318353E-23

KSe3BrO6, as DFT relaxed it:
P21; a 7.305, b 7.629, c 7.506, α 90.0, β 107.5, γ 90.0
K 2a 0.071 0.750 0.177
Se 2a 0.860 0.751 0.619
Se 2a 0.340 0.542 0.683
Se 2a 0.340 0.959 0.682
Br 2a 0.548 0.251 0.953
O 2a 0.316 0.428 0.462
O 2a 0.315 0.073 0.460
O 2a 0.277 0.751 0.554
O 2a 0.857 0.752 0.833
O 2a 0.134 0.009 0.713
O 2a 0.134 0.493 0.714
K has 5 Br/O at 2.59–3.21 Å; Se has 3 O at 1.61–1.85 Å.

The relaxation of KSe3BrO6 on the coarser k-mesh, printed by the script:
step   energy/eV  volume/Å³  force/(eV/Å)  pressure/GPa  cycles
   1  -217.74325    397.358        0.6567         1.791       9
   2  -217.73728    405.355        0.6512         1.209      13
   3  -217.79355    399.901        0.0673         0.016      11
   4  -217.76692    399.958        0.3188         -0.55      11
   5  -217.80048    399.117        0.0577         0.014      11
   6  -217.80109    398.844        0.0546         0.041      10
   7  -217.80208    398.936        0.0054         0.015       9

VASP's OSZICAR for KSe3BrO6, on the final 4×3×3 k-mesh:
       N       E                     dE             d eps       ncg     rms          rms(c)
DAV:   1    -0.217859407113E+03   -0.21786E+03   -0.25235E+00  3462   0.125E+01    0.176E+00
DAV:   2    -0.217799999521E+03    0.59408E-01   -0.31747E-01  4320   0.534E+00    0.976E-01
DAV:   3    -0.217804130719E+03   -0.41312E-02   -0.71179E-02  4310   0.144E+00    0.647E-01
DAV:   4    -0.217805186946E+03   -0.10562E-02   -0.12919E-02  4848   0.951E-01    0.230E-01
DAV:   5    -0.217804529073E+03    0.65787E-03   -0.32680E-03  4216   0.615E-01    0.752E-02
DAV:   6    -0.217804550310E+03   -0.21238E-04   -0.79192E-04  4040   0.154E-01    0.469E-02
DAV:   7    -0.217804574105E+03   -0.23794E-04   -0.11484E-04  4592   0.107E-01    0.359E-02
DAV:   8    -0.217804576120E+03   -0.20152E-05   -0.19446E-05  2488   0.438E-02
   1 F= -.21780458E+03 E0= -.21780458E+03  d E =-.603853E-13

K2SeBr6, as DFT relaxed it:
Fm-3m; a 10.355, b 10.355, c 10.355, α 90.0, β 90.0, γ 90.0
K 8c 0.250 0.250 0.750
Se 4a 0.000 0.000 0.000
Br 24e 0.248 0.000 0.000
K has 12 Br at 3.66 Å; Se has 6 Br at 2.57 Å.

The relaxation of K2SeBr6 on the coarser k-mesh, printed by the script:
step   energy/eV  volume/Å³  force/(eV/Å)  pressure/GPa  cycles
   1  -117.96142    288.608        0.0228        -0.548      13
   2  -117.97787    282.874        0.0176        -0.246      10
   3  -117.98235    277.567        0.0032         0.049      11

VASP's OSZICAR for K2SeBr6, on the final 4×4×4 k-mesh:
       N       E                     dE             d eps       ncg     rms          rms(c)
DAV:   1    -0.117982919754E+03   -0.11798E+03   -0.11626E+00   864   0.695E+00    0.669E-01
DAV:   2    -0.117989907100E+03   -0.69873E-02   -0.77366E-02  1320   0.188E+00    0.120E+00
DAV:   3    -0.117989988115E+03   -0.81015E-04   -0.13247E-03   960   0.198E-01    0.126E+00
DAV:   4    -0.117990825960E+03   -0.83785E-03   -0.28305E-03   976   0.330E-01    0.319E-01
DAV:   5    -0.117990701935E+03    0.12402E-03   -0.90606E-04  1136   0.164E-01    0.103E-01
DAV:   6    -0.117990602654E+03    0.99281E-04   -0.20281E-04  1024   0.627E-02    0.963E-02
DAV:   7    -0.117990554637E+03    0.48017E-04   -0.11803E-04  1040   0.515E-02    0.367E-02
DAV:   8    -0.117990553241E+03    0.13967E-05   -0.15947E-05  1208   0.165E-02
   1 F= -.11799055E+03 E0= -.11799055E+03  d E =-.149849E-21

SeBr4, as DFT relaxed it:
C2/c; a 17.130, b 10.458, c 15.415, α 90.0, β 116.7, γ 90.0
Se 8f 0.501 0.731 0.392
Se 8f 0.860 0.522 0.181
Br 8f 0.619 0.745 0.550
Br 8f 0.500 0.504 0.374
Br 8f 0.874 0.752 0.193
Br 8f 0.000 0.507 0.126
Br 8f 0.113 0.247 0.063
Br 8f 0.757 0.518 0.013
Br 8f 0.129 0.249 0.315
Br 8f 0.757 0.506 0.246
Se has 3 Br at 2.37–2.42 Å.

The relaxation of SeBr4 on the coarser k-mesh, printed by the script:
step   energy/eV  volume/Å³  force/(eV/Å)  pressure/GPa  cycles
   1  -536.88294   1449.059        0.2253        -0.752       8
   2  -537.03449   1420.269        0.2268        -0.708      10
   3  -537.29289   1372.421         0.217         -0.63       9
   4  -537.52939   1323.918        0.1891          -0.5       9
   5  -537.69412   1281.857        0.1472        -0.332       9
   6  -537.77768    1241.18        0.0663        -0.068       9
   7   -537.7827   1233.833        0.0171         0.004       9

VASP's OSZICAR for SeBr4, on the final 3×3×2 k-mesh:
       N       E                     dE             d eps       ncg     rms          rms(c)
DAV:   1    -0.537779811883E+03   -0.53778E+03   -0.48907E+00  3718   0.671E+00    0.991E-01
DAV:   2    -0.537761130392E+03    0.18681E-01   -0.11865E-01  4200   0.106E+00    0.502E-01
DAV:   3    -0.537766069781E+03   -0.49394E-02   -0.55504E-02  4194   0.480E-01    0.255E-01
DAV:   4    -0.537766082384E+03   -0.12602E-04   -0.60240E-03  4024   0.229E-01    0.150E-01
DAV:   5    -0.537766671273E+03   -0.58889E-03   -0.25395E-03  4000   0.131E-01    0.272E-02
DAV:   6    -0.537766658728E+03    0.12545E-04   -0.13479E-04  4192   0.248E-02    0.203E-02
DAV:   7    -0.537766653831E+03    0.48970E-05   -0.36758E-05  3232   0.166E-02
   1 F= -.53776665E+03 E0= -.53776665E+03  d E =-.240843E-17

N, as DFT relaxed it:
P42/mnm; a 3.963, b 3.963, c 5.140, α 90.0, β 90.0, γ 90.0
N 4f 0.902 0.902 0.000
N–N contacts of 1.10 Å.

The relaxation of N on the coarser k-mesh, printed by the script:
step  energy/eV  volume/Å³  force/(eV/Å)  pressure/GPa  cycles
   1  -36.09055     89.163        0.7985          0.74       8
   2   -36.0929     87.388        0.8177         0.817       9
   3  -36.09998     82.655        0.3877         0.419       8
   4  -36.10111     82.069        0.0048        -0.115       8
   5  -36.10132     81.142        0.0217        -0.126       8
   6  -36.10168     80.093        0.0029        -0.033       7
   7  -36.10164     80.718        0.0047        -0.097       9

VASP's OSZICAR for N, on the final 8×8×7 k-mesh:
       N       E                     dE             d eps       ncg     rms          rms(c)
DAV:   1    -0.361053631932E+02   -0.36105E+02   -0.62533E-01  2880   0.129E+01    0.654E-01
DAV:   2    -0.361016075842E+02    0.37556E-02   -0.13183E-02  3856   0.107E+00    0.344E-01
DAV:   3    -0.361016013584E+02    0.62258E-05   -0.34395E-03  4232   0.624E-01    0.723E-02
DAV:   4    -0.361016443122E+02   -0.42954E-04   -0.12937E-04  4576   0.113E-01    0.242E-02
DAV:   5    -0.361016557763E+02   -0.11464E-04   -0.96922E-06  3792   0.270E-02    0.373E-03
DAV:   6    -0.361016569984E+02   -0.12221E-05   -0.75123E-07  3240   0.107E-02    0.120E-03
DAV:   7    -0.361016577201E+02   -0.72174E-06   -0.36363E-07  3216   0.700E-03
   1 F= -.36101658E+02 E0= -.36101658E+02  d E =-.258984E-11

The lowest states of the two searches for K2SeBr4O, in the potential:
group   atoms  Å³/atom  meV/atom
Pmc21      16    29.69       0.0
P21        16    29.70       0.0
P4/nmm     16    29.80       0.0
Cmce       32    29.78       0.0
Cmc21      16    29.72       0.0
P21        16    29.71       0.0
Pmma       16    29.80       0.1
P21        16    29.78       0.1
Pmc21      16    29.78       0.1
Cmc21      16    29.79       0.1
P4mm        8    29.80       0.1
Cm         16    30.58      11.2

The lowest of them:
Pmc21; a 7.428, b 7.391, c 8.654, α 90.0, β 90.0, γ 90.0
K 2b 0.500 0.524 0.905
K 2a 0.000 0.984 0.905
Se 2b 0.500 0.011 0.622
Br 4c 0.748 0.757 0.644
Br 4c 0.248 0.256 0.671
O 2b 0.500 0.969 0.937
K has 8 or 9 Br/O at 3.29–3.46 Å; Se has 1 O at 1.61 Å.

The lowest states of the two searches for KSe2Br5O2, in the potential:
group  atoms  Å³/atom  meV/atom
P21       20    27.50       0.0
C2/c      20    27.50       9.1
Pc        20    27.56      10.5
P1        20    27.63      10.7
P1        20    27.98      10.9
Cc        20    27.57      11.1
P1        10    28.22      17.5
P1        20    28.46      19.4
P-1       20    28.23      21.8
P1        20    28.41      21.9
P1        20    28.75      23.0
P1        20    27.76      24.9

The lowest of them:
P21; a 7.342, b 7.131, c 10.608, α 90.0, β 98.0, γ 90.0
K 2a 0.354 0.085 0.475
Se 2a 0.842 0.016 0.704
Se 2a 0.767 0.930 0.284
Br 2a 0.072 0.753 0.543
Br 2a 0.894 0.827 0.890
Br 2a 0.612 0.122 0.123
Br 2a 0.216 0.808 0.194
Br 2a 0.277 0.136 0.827
O 2a 0.360 0.446 0.358
O 2a 0.618 0.903 0.381
K has 7 Br/O at 2.64–3.60 Å; Se has 3 Br/O at 1.61–2.42 Å.

The lowest states of the two searches for KSe3BrO6, in the potential:
group  atoms  Å³/atom  meV/atom
P21       22    18.06       0.0
P-1       22    17.64       4.5
P21       22    18.25      10.8
P1        22    18.48      11.0
P1        11    18.73      11.8
P1        11    18.33      12.5
P1        22    18.53      12.5
P-1       22    18.81      12.9
P-1       22    18.37      13.3
P1        22    18.92      14.4
P1        22    18.87      15.0
P1        22    19.19      20.3

The lowest of them:
P21; a 7.343, b 7.563, c 7.500, α 90.0, β 107.4, γ 90.0
K 2a 0.070 0.250 0.174
Se 2a 0.856 0.251 0.616
Se 2a 0.338 0.042 0.683
Se 2a 0.338 0.459 0.681
Br 2a 0.553 0.751 0.955
O 2a 0.317 0.928 0.464
O 2a 0.316 0.573 0.462
O 2a 0.275 0.251 0.554
O 2a 0.856 0.252 0.830
O 2a 0.136 0.512 0.712
O 2a 0.136 0.990 0.714
K has 5 Br/O at 2.59–3.19 Å; Se has 3 O at 1.60–1.83 Å.

The lowest states of the two searches for KSe4BrO8, in the potential:
group  atoms  Å³/atom  meV/atom
P1        14    17.89       0.0
P1        14    17.79       1.9
P1        14    17.34       2.6
Pm        14    17.52       7.9
P1        28    17.87       9.7
P1        28    17.91       9.9
P1        56    17.42      12.0
Cm        14    18.26      12.9
P1        14    17.50      13.8
P1        14    17.30      16.7
P1        14    17.35      16.9
P1        14    17.44      17.1

The lowest of them:
P1; a 4.446, b 5.066, c 11.447, α 77.5, β 84.4, γ 89.9
K 0.503 0.127 0.041
Se 0.760 0.984 0.337
Se 0.623 0.817 0.680
Se 0.970 0.272 0.771
Se 0.153 0.525 0.252
Br 0.674 0.403 0.504
O 0.406 0.996 0.313
O 0.332 0.589 0.120
O 0.257 0.810 0.693
O 0.882 0.791 0.227
O 0.678 0.512 0.789
O 0.677 0.016 0.788
O 0.881 0.284 0.227
O 0.053 0.205 0.907
K has 8 O at 2.61–3.09 Å; Se has 3 O at 1.61–1.80 Å.

The lowest states of the two searches for KSe3Br3O5, in the potential:
group  atoms  Å³/atom  meV/atom
P1        12    22.52       0.0
P1        12    22.52       0.0
P1        24    21.55       0.4
P1        12    22.51       0.8
P1        24    22.53       4.0
P1        12    21.67       4.4
P1        48    21.96       5.1
P1        12    22.77       5.1
P1        12    21.40       5.2
P1        48    22.10       5.7
P1        12    22.21       5.9
Cc        24    22.58       6.3

The lowest of them:
P1; a 4.377, b 6.119, c 10.680, α 87.6, β 87.8, γ 71.1
K 0.061 0.998 0.515
Se 0.018 0.083 0.881
Se 0.406 0.356 0.725
Se 0.614 0.636 0.254
Br 0.672 0.669 0.026
Br 0.752 0.584 0.512
Br 0.495 0.280 0.251
O 0.344 0.199 0.870
O 0.474 0.157 0.624
O 0.795 0.332 0.782
O 0.104 0.875 0.786
O 0.267 0.831 0.276
K has 8 Br/O at 2.64–3.80 Å; Se has 3 Br/O at 1.60–2.45 Å.

The lowest states of the two searches for K2Se2Br4O3, in the potential:
group  atoms  Å³/atom  meV/atom
P21       22    25.80       0.0
Cmc21     22    25.31       0.3
P1        11    25.98       0.4
P1        44    26.02       2.1
P-1       22    26.00       2.2
P1        11    25.97       2.9
P1        11    24.97       3.8
P1        22    25.41       5.1
P1        22    25.01       6.3
P1        22    26.59       7.2
P1        22    26.46       7.3
P1        22    25.85       7.5

The lowest of them:
P21; a 7.689, b 6.523, c 11.569, α 90.0, β 102.0, γ 90.0
K 2a 0.698 0.807 0.554
K 2a 0.752 0.246 0.975
Se 2a 0.129 0.329 0.817
Se 2a 0.278 0.720 0.671
Br 2a 0.337 0.241 0.009
Br 2a 0.971 0.415 0.588
Br 2a 0.023 0.490 0.196
Br 2a 0.552 0.566 0.287
O 2a 0.993 0.465 0.875
O 2a 0.414 0.609 0.599
O 2a 0.686 0.111 0.196
K has 7 or 9 Br/O at 2.66–3.61 Å; Se has 2 Br/O at 1.61–2.50 Å.

The lowest states of the two searches for K2Se2O5, in the potential:
group  atoms  Å³/atom  meV/atom
P21/m     18    18.47       0.0
P21/m     18    18.47       0.0
P21       18    17.74       0.6
P-1       18    16.55       0.9
P-1       18    16.55       0.9
Pc        18    16.42       1.0
Pc        18    16.42       1.0
P1        18    17.12       3.4
P1        18    16.63       3.5
P1        18    16.63       3.5
Cc        18    17.17       4.2
Cc        18    17.18       4.2

The lowest of them:
P21/m; a 7.296, b 6.356, c 7.384, α 90.0, β 103.8, γ 90.0
K 2e 0.126 0.250 0.654
K 2e 0.152 0.250 0.164
Se 2e 0.635 0.250 0.513
Se 2e 0.653 0.250 0.056
O 2e 0.452 0.750 0.742
O 4f 0.776 0.456 0.556
O 4f 0.795 0.044 0.089
K has 6 or 7 O at 2.63–2.85 Å; Se has 3 O at 1.65–1.84 Å.

The lowest states of the two searches for KSe3Br3O2, in the potential:
group  atoms  Å³/atom  meV/atom
P1        18    27.55       0.0
P1        18    27.79       0.1
P1        54    27.69       0.3
P1         9    27.96       0.4
P1        27    28.05       1.6
P1        18    27.76       2.6
P1        18    27.93       2.6
P1        27    28.31       2.9
P1        54    27.98       3.6
P1        18    27.52       3.8
P1        54    28.00       4.2
P1        54    28.30       4.6

The lowest of them:
P1; a 4.535, b 9.349, c 12.008, α 78.1, β 84.9, γ 87.2
K 0.161 0.494 0.663
K 0.168 0.991 0.666
Se 0.918 0.388 0.186
Se 0.685 0.231 0.801
Se 0.207 0.355 0.333
Se 0.223 0.036 0.057
Se 0.693 0.737 0.802
Se 0.489 0.016 0.210
Br 0.155 0.793 0.046
Br 0.279 0.590 0.365
Br 0.643 0.748 0.582
Br 0.246 0.414 0.019
Br 0.129 0.977 0.368
Br 0.644 0.244 0.580
O 0.043 0.199 0.801
O 0.630 0.406 0.797
O 0.050 0.704 0.795
O 0.640 0.913 0.796
K has 9 Br/O at 2.74–3.72 Å; Se has 1 or 2 Br/O at 1.63–2.37 Å; Se–Se contacts of 2.25–2.26 Å.
